# More states and competing phases in DFT: TaVCu18As3PO24

DFT here is VASP in r²SCAN+rVV10.

Cu3As2O8, as DFT relaxed it:
P-1; a 5.010, b 5.409, c 6.319, α 70.2, β 85.7, γ 68.5
Cu 1a 0.000 0.000 0.000
Cu 2i 0.263 0.199 0.332
As 2i 0.362 0.353 0.780
O 2i 0.627 0.875 0.359
O 2i 0.786 0.785 0.974
O 2i 0.313 0.647 0.165
O 2i 0.145 0.678 0.633
Cu has 4 O at 1.90–1.98 Å; As has 4 O at 1.66–1.72 Å.

The relaxation of Cu3As2O8 on the coarser k-mesh, printed by the script:
step   energy/eV  volume/Å³  force/(eV/Å)  pressure/GPa  cycles
   1  -120.66563     153.97         0.484         -1.31      29
   2  -120.68411    150.903        0.4781        -0.196      14
   3  -120.72059    150.219        0.1191        -0.325      13
   4  -120.72452    149.474        0.0392         0.602      12
   5  -120.72487    150.349        0.0314        -0.126      17
   6  -120.72565    150.075        0.0105        -0.152      13
   7  -120.72566    149.596        0.0108        -0.042      11

VASP's OSZICAR for Cu3As2O8, on the final 5×5×4 k-mesh:
       N       E                     dE             d eps       ncg     rms          rms(c)
DAV:   1     0.186709265501E+04    0.18671E+04   -0.52477E+04 22710   0.611E+03
DAV:   2     0.272951094535E+03   -0.15941E+04   -0.14556E+04 16602   0.145E+03
DAV:   3    -0.114793943914E+03   -0.38775E+03   -0.36097E+03 20276   0.390E+02
DAV:   4    -0.162011174683E+03   -0.47217E+02   -0.44715E+02 20134   0.147E+02
DAV:   5    -0.165416713003E+03   -0.34055E+01   -0.33209E+01 22872   0.459E+01
DAV:   6    -0.165518633435E+03   -0.10192E+00   -0.10116E+00 21224   0.818E+00    0.331E+01
DAV:   7    -0.122632641181E+03    0.42886E+02   -0.51989E+01 23648   0.706E+01    0.393E+01
DAV:   8    -0.121452314471E+03    0.11803E+01   -0.13922E+01 21816   0.423E+01    0.295E+01
DAV:   9    -0.120712438127E+03    0.73988E+00   -0.34052E+00 18176   0.339E+01    0.240E+01
DAV:  10    -0.120020176300E+03    0.69226E+00   -0.60949E+00 24632   0.309E+01    0.932E+00
DAV:  11    -0.120490021703E+03   -0.46985E+00   -0.23765E+00 21472   0.110E+01    0.765E+00
DAV:  12    -0.120539508999E+03   -0.49487E-01   -0.14158E-01 20360   0.303E+00    0.742E+00
DAV:  13    -0.120659339495E+03   -0.11983E+00   -0.25126E-01 19440   0.807E+00    0.549E+00
DAV:  14    -0.120679579999E+03   -0.20241E-01   -0.32220E-01 21800   0.879E+00    0.385E+00
DAV:  15    -0.120720002411E+03   -0.40422E-01   -0.18894E-01 17824   0.596E+00    0.155E+00
DAV:  16    -0.120724499603E+03   -0.44972E-02   -0.51292E-02 18992   0.260E+00    0.207E+00
DAV:  17    -0.120724610400E+03   -0.11080E-03   -0.23910E-02 17632   0.284E+00    0.823E-01
DAV:  18    -0.120725497079E+03   -0.88668E-03   -0.79878E-03 22184   0.654E-01    0.601E-01
DAV:  19    -0.120726107522E+03   -0.61044E-03   -0.10252E-03 25360   0.385E-01    0.268E-01
DAV:  20    -0.120726179765E+03   -0.72243E-04   -0.43765E-04 19872   0.321E-01    0.100E-01
DAV:  21    -0.120726153459E+03    0.26306E-04   -0.12165E-04 19816   0.164E-01    0.781E-02
DAV:  22    -0.120726132530E+03    0.20929E-04   -0.76679E-05 23592   0.109E-01    0.579E-02
DAV:  23    -0.120726121486E+03    0.11044E-04   -0.27507E-05 16896   0.684E-02    0.436E-02
DAV:  24    -0.120726120655E+03    0.83050E-06   -0.17574E-05 16352   0.483E-02
   1 F= -.12072612E+03 E0= -.12072612E+03  d E =-.390586E-11  mag=     1.0005

Ta9AsO25, as DFT relaxed it:
I-4; a 15.657, b 15.657, c 3.828, α 90.0, β 90.0, γ 90.0
Ta 8g 0.720 0.604 0.496
Ta 2a 0.000 0.000 0.000
Ta 8g 0.825 0.382 0.499
As 2d 0.000 0.500 0.750
O 8g 0.948 0.426 0.513
O 8g 0.616 0.551 0.499
O 2b 0.000 0.000 0.500
O 8g 0.176 0.218 0.989
O 8g 0.781 0.490 0.495
O 8g 0.853 0.658 0.495
O 8g 0.753 0.613 0.995
Ta has 6 O at 1.82–2.25 Å; As has 4 O at 1.69 Å.

The relaxation of Ta9AsO25 on the coarser k-mesh, printed by the script:
step   energy/eV  volume/Å³  force/(eV/Å)  pressure/GPa  cycles
   1  -718.39594     471.32        0.1538        -0.612      11
   2  -718.39663    468.894        0.0749        -0.304      12
   3  -718.40865    468.459        0.0356         0.313      14
   4  -718.41053    469.194        0.0055        -0.008      14

VASP's OSZICAR for Ta9AsO25, on the final 6×2×2 k-mesh:
       N       E                     dE             d eps       ncg     rms          rms(c)
DAV:   1    -0.718966116316E+03   -0.71897E+03   -0.11556E+01  5544   0.150E+01    0.122E+02
DAV:   2    -0.718442204478E+03    0.52391E+00   -0.17006E+00  6768   0.761E+00    0.705E+01
DAV:   3    -0.718461062706E+03   -0.18858E-01   -0.22327E-01  7400   0.340E+00    0.991E+00
DAV:   4    -0.718451109191E+03    0.99535E-02   -0.46087E-02  6936   0.162E+00    0.121E+00
DAV:   5    -0.718451340787E+03   -0.23160E-03   -0.14623E-02  6960   0.518E-01    0.763E-01
DAV:   6    -0.718451765228E+03   -0.42444E-03   -0.49921E-03  7376   0.501E-01    0.245E-01
DAV:   7    -0.718451209759E+03    0.55547E-03   -0.13588E-03  7056   0.281E-01    0.201E-01
DAV:   8    -0.718451185089E+03    0.24670E-04   -0.43372E-04  5968   0.829E-02    0.240E-02
DAV:   9    -0.718451183454E+03    0.16351E-05   -0.19511E-05  3544   0.209E-02
   1 F= -.71845118E+03 E0= -.71845118E+03  d E =-.282896E-28

Ta9PO25, as DFT relaxed it:
I-4; a 15.578, b 15.578, c 3.830, α 90.0, β 90.0, γ 90.0
Ta 2c 0.000 0.500 0.250
Ta 8g 0.220 0.393 0.258
Ta 8g 0.328 0.615 0.248
P 2b 0.000 0.000 0.500
O 2d 0.000 0.500 0.750
O 8g 0.116 0.446 0.253
O 8g 0.220 0.676 0.233
O 8g 0.253 0.387 0.759
O 8g 0.279 0.509 0.258
O 8g 0.345 0.644 0.740
O 8g 0.435 0.449 0.781
Ta has 6 O at 1.82–2.24 Å; P has 4 O at 1.54 Å.

The relaxation of Ta9PO25 on the coarser k-mesh, printed by the script:
step   energy/eV  volume/Å³  force/(eV/Å)  pressure/GPa  cycles
   1  -716.88675    466.456          0.14        -0.618       9
   2  -716.89016    464.718        0.0345        -0.136      11
   3  -716.89379    464.059        0.0342         0.281      12
   4   -716.8951    464.776        0.0134        -0.134      12

VASP's OSZICAR for Ta9PO25, on the final 6×2×2 k-mesh:
       N       E                     dE             d eps       ncg     rms          rms(c)
DAV:   1    -0.717324134453E+03   -0.71732E+03   -0.11529E+01  5472   0.158E+01    0.121E+02
DAV:   2    -0.716923926467E+03    0.40021E+00   -0.12873E+00  6480   0.688E+00    0.709E+01
DAV:   3    -0.716939100837E+03   -0.15174E-01   -0.20519E-01  6528   0.294E+00    0.892E+00
DAV:   4    -0.716930604190E+03    0.84966E-02   -0.33252E-02  6544   0.141E+00    0.119E+00
DAV:   5    -0.716930907435E+03   -0.30324E-03   -0.11588E-02  6416   0.436E-01    0.723E-01
DAV:   6    -0.716931274431E+03   -0.36700E-03   -0.45057E-03  6488   0.462E-01    0.257E-01
DAV:   7    -0.716930779820E+03    0.49461E-03   -0.10799E-03  6664   0.241E-01    0.181E-01
DAV:   8    -0.716930731117E+03    0.48703E-04   -0.41584E-04  5808   0.820E-02    0.499E-02
DAV:   9    -0.716930722968E+03    0.81493E-05   -0.26277E-05  3792   0.339E-02
   1 F= -.71693072E+03 E0= -.71693072E+03  d E =-.843561E-31

Cu3P2O8, as DFT relaxed it:
P-1; a 4.825, b 5.279, c 6.151, α 72.1, β 86.7, γ 68.8
Cu 2i 0.725 0.779 0.681
Cu 1a 0.000 0.000 0.000
P 2i 0.641 0.648 0.222
O 2i 0.627 0.854 0.362
O 2i 0.772 0.773 0.993
O 2i 0.670 0.346 0.829
O 2i 0.844 0.347 0.346
Cu has 4 or 5 O at 1.91–2.29 Å; P has 4 O at 1.51–1.57 Å.

The relaxation of Cu3P2O8 on the coarser k-mesh, printed by the script:
step   energy/eV  volume/Å³  force/(eV/Å)  pressure/GPa  cycles
   1  -117.62044    141.576        0.4059        -1.812      23
   2  -117.63453    138.754        0.4031        -0.376      14
   3  -117.66219     138.89        0.1759        -0.101      14
   4  -117.66663    138.806        0.0321         0.061      13
   5  -117.66686     138.74         0.012        -0.055      13

VASP's OSZICAR for Cu3P2O8, on the final 5×5×4 k-mesh:
       N       E                     dE             d eps       ncg     rms          rms(c)
DAV:   1     0.120525028202E+04    0.12053E+04   -0.51460E+04 13832   0.175E+03
DAV:   2     0.870352467371E+00   -0.12044E+04   -0.11025E+04 16392   0.785E+02
DAV:   3    -0.154513319099E+03   -0.15538E+03   -0.15143E+03 20976   0.262E+02
DAV:   4    -0.160117545583E+03   -0.56042E+01   -0.55072E+01 20272   0.573E+01
DAV:   5    -0.160304607483E+03   -0.18706E+00   -0.18583E+00 20736   0.106E+01
DAV:   6    -0.160312846255E+03   -0.82388E-02   -0.82218E-02 20720   0.214E+00    0.287E+01
DAV:   7    -0.121426372819E+03    0.38886E+02   -0.90161E+01 21224   0.695E+01    0.384E+01
DAV:   8    -0.117890664808E+03    0.35357E+01   -0.86929E+00 17736   0.443E+01    0.265E+01
DAV:   9    -0.117455973071E+03    0.43469E+00   -0.45743E+00 20384   0.166E+01    0.196E+01
DAV:  10    -0.117586417957E+03   -0.13044E+00   -0.37914E+00 19984   0.188E+01    0.103E+01
DAV:  11    -0.117623353725E+03   -0.36936E-01   -0.12844E+00 25104   0.128E+01    0.614E+00
DAV:  12    -0.117641477681E+03   -0.18124E-01   -0.36150E-01 16968   0.108E+01    0.415E+00
DAV:  13    -0.117667808214E+03   -0.26331E-01   -0.15344E-01 20968   0.486E+00    0.232E+00
DAV:  14    -0.117667349511E+03    0.45870E-03   -0.55182E-02 15392   0.448E+00    0.155E+00
DAV:  15    -0.117667336050E+03    0.13461E-04   -0.11399E-02 21200   0.132E+00    0.853E-01
DAV:  16    -0.117666116381E+03    0.12197E-02   -0.51569E-03 20104   0.163E+00    0.382E-01
DAV:  17    -0.117666965151E+03   -0.84877E-03   -0.64368E-03 22616   0.136E+00    0.314E-01
DAV:  18    -0.117666910413E+03    0.54738E-04   -0.17812E-03 17280   0.800E-01    0.195E-01
DAV:  19    -0.117666939494E+03   -0.29081E-04   -0.43483E-04 23368   0.389E-01    0.594E-02
DAV:  20    -0.117666956483E+03   -0.16989E-04   -0.23600E-04 21240   0.240E-01    0.395E-02
DAV:  21    -0.117666953055E+03    0.34274E-05   -0.69015E-05 16160   0.170E-01    0.135E-02
DAV:  22    -0.117666956020E+03   -0.29641E-05   -0.18625E-05 12392   0.448E-02
   1 F= -.11766696E+03 E0= -.11766696E+03  d E =-.101492E-10  mag=     1.0001

Ta9VO25, as DFT relaxed it:
I-4; a 15.694, b 15.694, c 3.827, α 90.0, β 90.0, γ 90.0
Ta 8g 0.103 0.279 0.751
Ta 8g 0.324 0.381 0.747
Ta 2d 0.000 0.500 0.750
V 2b 0.000 0.000 0.500
O 8g 0.945 0.927 0.260
O 2c 0.000 0.500 0.250
O 8g 0.113 0.247 0.252
O 8g 0.217 0.323 0.756
O 8g 0.280 0.489 0.746
O 8g 0.884 0.448 0.750
O 8g 0.342 0.353 0.252
Ta has 6 O at 1.83–2.25 Å; V has 4 O at 1.71 Å.

The relaxation of Ta9VO25 on the coarser k-mesh, printed by the script:
step   energy/eV  volume/Å³  force/(eV/Å)  pressure/GPa  cycles
   1  -724.01113     476.58        0.2477        -2.066      14
   2  -724.05086     470.65        0.0924        -0.181      11
   3  -724.05379    470.164        0.0849         0.635      14
   4  -724.05972     471.31        0.0123        -0.011      14

VASP's OSZICAR for Ta9VO25, on the final 6×2×2 k-mesh:
       N       E                     dE             d eps       ncg     rms          rms(c)
DAV:   1    -0.726206492867E+03   -0.72621E+03   -0.13951E+01  7440   0.392E+01    0.121E+02
DAV:   2    -0.728185482985E+03   -0.19790E+01   -0.17002E+01  7720   0.847E+01    0.707E+01
DAV:   3    -0.747169991570E+03   -0.18985E+02   -0.37006E+01  7616   0.877E+01    0.541E+01
DAV:   4    -0.726130187803E+03    0.21040E+02   -0.82722E+01  7624   0.139E+02    0.103E+01
DAV:   5    -0.725540055129E+03    0.59013E+00   -0.73978E+00  6816   0.107E+01    0.975E+00
DAV:   6    -0.724967177778E+03    0.57288E+00   -0.76270E-01  7664   0.652E+00    0.785E+00
DAV:   7    -0.724498402916E+03    0.46877E+00   -0.19604E-01  8104   0.544E+00    0.508E+00
DAV:   8    -0.724108175092E+03    0.39023E+00   -0.34877E-01  7704   0.877E+00    0.178E+00
DAV:   9    -0.724069192219E+03    0.38983E-01   -0.17535E-01  8152   0.514E+00    0.163E+00
DAV:  10    -0.724073370784E+03   -0.41786E-02   -0.32592E-02  7648   0.228E+00    0.871E-01
DAV:  11    -0.724068756078E+03    0.46147E-02   -0.48725E-03  7688   0.775E-01    0.495E-01
DAV:  12    -0.724067279723E+03    0.14764E-02   -0.26907E-03  7256   0.612E-01    0.374E-01
DAV:  13    -0.724066795235E+03    0.48449E-03   -0.79731E-04  7192   0.297E-01    0.144E-01
DAV:  14    -0.724066801582E+03   -0.63470E-05   -0.38513E-04  7048   0.282E-01    0.108E-01
DAV:  15    -0.724066765352E+03    0.36229E-04   -0.43876E-05  4316   0.114E-01    0.704E-02
DAV:  16    -0.724066761445E+03    0.39068E-05   -0.10115E-05  3704   0.323E-02
   1 F= -.72406676E+03 E0= -.72406676E+03  d E =-.232271E-42

TaVO4, as DFT relaxed it:
I41md; a 6.599, b 6.599, c 6.048, α 90.0, β 90.0, γ 90.0
Ta 4a 0.500 0.000 0.010
V 4a 0.500 0.000 0.498
O 8b 0.202 0.000 0.492
O 8b 0.198 0.000 0.004
Ta has 6 O at 1.94–2.03 Å; V has 6 O at 1.96–2.04 Å.

The relaxation of TaVO4 on the coarser k-mesh, printed by the script:
step   energy/eV  volume/Å³  force/(eV/Å)  pressure/GPa  cycles
   1  -215.14112    133.037        0.0658        -2.281      20
   2  -215.15253    131.738        0.0218        -0.057      12
   3  -215.15278    131.672        0.0011         0.114      13

VASP's OSZICAR for TaVO4, on the final 5×5×5 k-mesh:
       N       E                     dE             d eps       ncg     rms          rms(c)
DAV:   1     0.131535815398E+04    0.13154E+04   -0.61871E+04  9008   0.169E+03
DAV:   2    -0.151127403874E+03   -0.14665E+04   -0.13354E+04  9184   0.854E+02
DAV:   3    -0.280099417769E+03   -0.12897E+03   -0.12625E+03 10480   0.240E+02
DAV:   4    -0.284368578395E+03   -0.42692E+01   -0.42206E+01  9776   0.424E+01
DAV:   5    -0.284545316231E+03   -0.17674E+00   -0.17611E+00  8352   0.875E+00
DAV:   6    -0.284561158780E+03   -0.15843E-01   -0.15824E-01 10384   0.330E+00    0.502E+01
DAV:   7    -0.219363155693E+03    0.65198E+02   -0.62063E+01  9232   0.639E+01    0.392E+01
DAV:   8    -0.214883464375E+03    0.44797E+01   -0.11214E+01 10800   0.274E+01    0.336E+01
DAV:   9    -0.214754458184E+03    0.12901E+00   -0.26156E+00  9824   0.993E+00    0.177E+01
DAV:  10    -0.215012209250E+03   -0.25775E+00   -0.90672E-01 10608   0.709E+00    0.867E+00
DAV:  11    -0.215122887216E+03   -0.11068E+00   -0.35635E-01 10144   0.427E+00    0.207E+00
DAV:  12    -0.215142621825E+03   -0.19735E-01   -0.53341E-02 10752   0.237E+00    0.134E+00
DAV:  13    -0.215152669915E+03   -0.10048E-01   -0.15188E-02  9408   0.931E-01    0.108E+00
DAV:  14    -0.215152088906E+03    0.58101E-03   -0.75815E-03 11040   0.863E-01    0.392E-01
DAV:  15    -0.215152484105E+03   -0.39520E-03   -0.76416E-04  9504   0.215E-01    0.190E-01
DAV:  16    -0.215152593483E+03   -0.10938E-03   -0.17397E-04  9712   0.816E-02    0.128E-01
DAV:  17    -0.215152579693E+03    0.13790E-04   -0.98874E-05 10480   0.940E-02    0.497E-02
DAV:  18    -0.215152575211E+03    0.44821E-05   -0.12636E-05  5936   0.347E-02    0.223E-02
DAV:  19    -0.215152573378E+03    0.18325E-05   -0.51652E-06  4832   0.277E-02
   1 F= -.21515257E+03 E0= -.21515257E+03  d E =-.686252E-23  mag=     4.0002

Ta7Cu3O19, as DFT relaxed it:
P63/m; a 6.217, b 6.217, c 20.185, α 90.0, β 90.0, γ 120.0
Ta 12i 0.031 0.336 0.843
Ta 2b 0.000 0.000 0.000
Cu 6g 0.000 0.500 0.000
O 6h 0.922 0.635 0.250
O 4e 0.000 0.000 0.837
O 12i 0.915 0.581 0.846
O 12i 0.030 0.278 0.556
O 4f 0.333 0.667 0.637
Ta has 6 O at 1.90–2.05 Å; Cu has 2 O at 1.87 Å.

The relaxation of Ta7Cu3O19 on the coarser k-mesh, printed by the script:
step    energy/eV  volume/Å³  force/(eV/Å)  pressure/GPa  cycles
   1  -1149.77839    680.147        0.1502        -1.651      10
   2  -1149.83172    674.671        0.0162         0.068      13
   3  -1149.83245    674.671        0.0163         0.139      14
   4  -1149.83252    675.426        0.0212        -0.284      13
   5   -1149.8337    674.845        0.0016          0.27      14
   6   -1149.8331     675.66        0.0082        -0.075      16

VASP's OSZICAR for Ta7Cu3O19, on the final 4×4×1 k-mesh:
       N       E                     dE             d eps       ncg     rms          rms(c)
DAV:   1    -0.115036153342E+04   -0.11504E+04   -0.19104E+01  3195   0.185E+01    0.133E+02
DAV:   2    -0.114998167130E+04    0.37986E+00   -0.39185E+00  3180   0.130E+01    0.849E+01
DAV:   3    -0.115179750697E+04   -0.18158E+01   -0.12048E+01  2700   0.173E+01    0.174E+01
DAV:   4    -0.114976458933E+04    0.20329E+01   -0.52899E+00  2940   0.198E+01    0.191E+00
DAV:   5    -0.114984738665E+04   -0.82797E-01   -0.14582E+00  4200   0.335E+00    0.383E+00
DAV:   6    -0.114983227946E+04    0.15107E-01   -0.13529E-01  3765   0.172E+00    0.950E-01
DAV:   7    -0.114983325564E+04   -0.97618E-03   -0.16190E-02  3795   0.417E-01    0.710E-01
DAV:   8    -0.114983318456E+04    0.71075E-04   -0.35798E-03  3960   0.269E-01    0.162E-01
DAV:   9    -0.114983307118E+04    0.11339E-03   -0.90463E-04  3675   0.156E-01    0.955E-02
DAV:  10    -0.114983308885E+04   -0.17670E-04   -0.23680E-04  3210   0.683E-02    0.994E-02
DAV:  11    -0.114983307598E+04    0.12869E-04   -0.64425E-05  2235   0.381E-02
   1 F= -.11498331E+04 E0= -.11498331E+04  d E =-.309302E-61

Further known sources of error: forms, sites, paths or phases that the search missed; the choice of spin order or orbital filling.
